# Searches of neighbouring compositions: KLuBr4

DFT here is VASP in r²SCAN+rVV10. “The potential” is a learned interatomic potential.

K4LuBr7, as DFT relaxed it:
P-1; a 9.159, b 9.224, c 12.006, α 89.2, β 67.6, γ 60.3
K 2i 0.740 0.251 0.250
K 2i 0.728 0.129 0.690
K 1g 0.000 0.500 0.500
K 1d 0.500 0.000 0.000
K 2i 0.952 0.630 0.190
Lu 1e 0.500 0.500 0.000
Lu 1f 0.500 0.000 0.500
Br 2i 0.133 0.107 0.570
Br 2i 0.589 0.669 0.450
Br 2i 0.434 0.990 0.741
Br 2i 0.209 0.830 0.049
Br 2i 0.690 0.608 0.070
Br 2i 0.665 0.509 0.759
Br 2i 0.918 0.750 0.750
K has 5 or 8 Br at 3.13–3.61 Å; Lu has 6 Br at 2.73–2.75 Å.

The relaxation of K4LuBr7 on the coarser k-mesh, printed by the script:
step   energy/eV  volume/Å³  force/(eV/Å)  pressure/GPa  cycles
   1   -371.5078    794.189        0.1011         0.238      10
   2  -371.49625    810.162        0.0979        -0.042      11
   3   -371.5194    794.623        0.0051         0.012      13

VASP's OSZICAR for K4LuBr7, on the final 3×3×2 k-mesh:
       N       E                     dE             d eps       ncg     rms          rms(c)
DAV:   1    -0.371523040180E+03   -0.37152E+03   -0.39080E+00  3300   0.760E+00    0.165E+00
DAV:   2    -0.371520193043E+03    0.28471E-02   -0.36154E-01  5400   0.354E+00    0.167E+00
DAV:   3    -0.371519576007E+03    0.61704E-03   -0.20146E-02  4800   0.589E-01    0.118E+00
DAV:   4    -0.371521551585E+03   -0.19756E-02   -0.15030E-02  4995   0.508E-01    0.239E-01
DAV:   5    -0.371521782153E+03   -0.23057E-03   -0.23501E-03  4740   0.230E-01    0.159E-01
DAV:   6    -0.371522054228E+03   -0.27207E-03   -0.43313E-04  4425   0.865E-02    0.194E-02
DAV:   7    -0.371522092326E+03   -0.38098E-04   -0.37228E-05  3840   0.304E-02    0.998E-03
DAV:   8    -0.371522089409E+03    0.29168E-05   -0.10599E-05  2850   0.200E-02
   1 F= -.37152209E+03 E0= -.37152209E+03  d E =-.286147E-13

K5Lu2Br11, as DFT relaxed it:
P1; a 10.028, b 10.044, c 14.277, α 78.3, β 73.9, γ 61.5
K 0.298 0.811 0.028
K 0.793 0.163 0.563
K 0.868 0.529 0.867
K 0.848 0.010 0.287
K 0.861 0.070 0.872
K 0.791 0.685 0.559
K 0.317 0.257 0.018
K 0.358 0.419 0.383
K 0.333 0.113 0.706
K 0.341 0.962 0.403
Lu 0.974 0.401 0.272
Lu 0.681 0.812 0.148
Lu 0.509 0.503 0.783
Lu 0.146 0.722 0.640
Br 0.451 0.728 0.227
Br 0.721 0.347 0.354
Br 0.062 0.318 0.445
Br 0.129 0.120 0.210
Br 0.777 0.702 0.329
Br 0.570 0.049 0.494
Br 0.816 0.377 0.706
Br 0.506 0.770 0.786
Br 0.598 0.901 0.975
Br 0.873 0.513 0.096
Br 0.527 0.093 0.213
Br 0.842 0.846 0.719
Br 0.153 0.456 0.628
Br 0.556 0.428 0.967
Br 0.521 0.231 0.780
Br 0.185 0.634 0.837
Br 0.933 0.872 0.077
Br 0.110 0.167 0.917
Br 0.200 0.491 0.194
Br 0.089 0.805 0.454
Br 0.470 0.590 0.584
Br 0.138 0.993 0.641
K has 6 to 9 Br at 3.13–3.95 Å; Lu has 6 Br at 2.67–2.87 Å.

The relaxation of K5Lu2Br11 on the coarser k-mesh, printed by the script:
step   energy/eV  volume/Å³  force/(eV/Å)  pressure/GPa  cycles
   1   -591.4931   1208.154        0.1144         0.253      12
   2  -591.47671   1232.474         0.108        -0.045      16
   3  -591.51018   1210.663        0.0081             0      16

VASP's OSZICAR for K5Lu2Br11, on the final 3×3×2 k-mesh:
       N       E                     dE             d eps       ncg     rms          rms(c)
DAV:   1    -0.591447122458E+03   -0.59145E+03   -0.61979E+00  5484   0.108E+01    0.235E+00
DAV:   2    -0.591511412292E+03   -0.64290E-01   -0.10864E+00  6912   0.584E+00    0.231E+00
DAV:   3    -0.591519532153E+03   -0.81199E-02   -0.16692E-01  7404   0.129E+00    0.167E+00
DAV:   4    -0.591512661157E+03    0.68710E-02   -0.57156E-02  7404   0.192E+00    0.285E-01
DAV:   5    -0.591515490151E+03   -0.28290E-02   -0.33992E-02  6240   0.803E-01    0.229E-01
DAV:   6    -0.591515424601E+03    0.65551E-04   -0.57916E-03  7128   0.385E-01    0.158E-01
DAV:   7    -0.591515405395E+03    0.19206E-04   -0.22429E-03  6732   0.341E-01    0.630E-02
DAV:   8    -0.591515385055E+03    0.20339E-04   -0.67467E-04  6120   0.165E-01    0.426E-02
DAV:   9    -0.591515399151E+03   -0.14096E-04   -0.45957E-04  6864   0.146E-01    0.238E-02
DAV:  10    -0.591515416324E+03   -0.17172E-04   -0.19482E-04  6600   0.125E-01    0.132E-02
DAV:  11    -0.591515441150E+03   -0.24826E-04   -0.37689E-05  4380   0.679E-02    0.107E-02
DAV:  12    -0.591515446421E+03   -0.52715E-05   -0.35231E-05  3972   0.472E-02
   1 F= -.59151545E+03 E0= -.59151545E+03  d E =-.733160E-51

K5Lu3Br14, as DFT relaxed it:
P-1; a 9.206, b 9.235, c 9.740, α 93.0, β 117.6, γ 99.5
K 2i 0.709 0.440 0.498
K 2i 0.551 0.215 0.965
K 1b 0.000 0.000 0.500
Lu 2i 0.905 0.672 0.075
Lu 1f 0.500 0.000 0.500
Br 2i 0.590 0.543 0.861
Br 2i 0.750 0.201 0.750
Br 2i 0.896 0.652 0.346
Br 2i 0.984 0.385 0.142
Br 2i 0.366 0.902 0.688
Br 2i 0.678 0.786 0.566
Br 2i 0.170 0.062 0.927
K has 8 Br at 3.24–3.77 Å; Lu has 6 Br at 2.66–2.90 Å.

The relaxation of K5Lu3Br14 on the coarser k-mesh, printed by the script:
step   energy/eV  volume/Å³  force/(eV/Å)  pressure/GPa  cycles
   1  -380.38687    713.866        0.0988         0.292      11
   2  -380.37734    728.231        0.0971        -0.053      15
   3  -380.39842     716.03        0.0073         0.001      12

VASP's OSZICAR for K5Lu3Br14, on the final 3×3×3 k-mesh:
       N       E                     dE             d eps       ncg     rms          rms(c)
DAV:   1    -0.380395174202E+03   -0.38040E+03   -0.37542E+00  4785   0.107E+01    0.167E+00
DAV:   2    -0.380398305705E+03   -0.31315E-02   -0.48836E-01  7125   0.438E+00    0.142E+00
DAV:   3    -0.380397389122E+03    0.91658E-03   -0.55788E-02  6645   0.889E-01    0.797E-01
DAV:   4    -0.380399670717E+03   -0.22816E-02   -0.15585E-02  7275   0.105E+00    0.177E-01
DAV:   5    -0.380400101760E+03   -0.43104E-03   -0.37820E-03  7200   0.657E-01    0.111E-01
DAV:   6    -0.380400506308E+03   -0.40455E-03   -0.83248E-04  6585   0.140E-01    0.430E-02
DAV:   7    -0.380400538733E+03   -0.32425E-04   -0.14633E-04  6360   0.138E-01    0.160E-02
DAV:   8    -0.380400557373E+03   -0.18639E-04   -0.25950E-05  4530   0.101E-01    0.713E-03
DAV:   9    -0.380400550543E+03    0.68296E-05   -0.28071E-05  4350   0.325E-02    0.461E-03
DAV:  10    -0.380400550348E+03    0.19492E-06   -0.13236E-05  3450   0.191E-02
   1 F= -.38040055E+03 E0= -.38040055E+03  d E =-.738395E-55

K4Lu3Br13, as DFT relaxed it:
P1; a 7.747, b 7.920, c 11.525, α 81.4, β 85.5, γ 88.8
K 0.008 0.146 0.994
K 0.413 0.008 0.293
K 0.976 0.508 0.270
K 0.399 0.507 0.587
Lu 0.488 0.624 0.076
Lu 0.920 0.024 0.516
Lu 0.589 0.982 0.777
Br 0.755 0.274 0.643
Br 0.418 0.678 0.838
Br 0.578 0.891 0.553
Br 0.930 0.869 0.753
Br 0.313 0.182 0.789
Br 0.825 0.119 0.295
Br 0.304 0.338 0.113
Br 0.195 0.813 0.118
Br 0.565 0.614 0.303
Br 0.189 0.235 0.467
Br 0.799 0.496 0.015
Br 0.635 0.963 0.013
Br 0.095 0.748 0.463
K has 6 to 8 Br at 3.18–3.62 Å; Lu has 6 Br at 2.64–2.90 Å.

The relaxation of K4Lu3Br13 on the coarser k-mesh, printed by the script:
step   energy/eV  volume/Å³  force/(eV/Å)  pressure/GPa  cycles
   1  -354.99996    697.477        0.1333         0.268      12
   2  -354.98886    683.613        0.1344         0.547      18
   3  -355.01126    696.959        0.0133         -0.01      15

VASP's OSZICAR for K4Lu3Br13, on the final 3×3×2 k-mesh:
       N       E                     dE             d eps       ncg     rms          rms(c)
DAV:   1    -0.354996683836E+03   -0.35500E+03   -0.37890E+00  3392   0.193E+01    0.190E+00
DAV:   2    -0.355055147724E+03   -0.58464E-01   -0.12421E+00  4200   0.643E+00    0.132E+00
DAV:   3    -0.355027681176E+03    0.27467E-01   -0.11609E-01  4448   0.230E+00    0.725E-01
DAV:   4    -0.355018509003E+03    0.91722E-02   -0.68755E-02  4168   0.125E+00    0.272E-01
DAV:   5    -0.355018156858E+03    0.35215E-03   -0.23118E-02  4112   0.537E-01    0.177E-01
DAV:   6    -0.355016351867E+03    0.18050E-02   -0.36475E-03  3976   0.396E-01    0.743E-02
DAV:   7    -0.355015954730E+03    0.39714E-03   -0.25098E-03  3720   0.232E-01    0.607E-02
DAV:   8    -0.355016032440E+03   -0.77710E-04   -0.16193E-03  3936   0.195E-01    0.395E-02
DAV:   9    -0.355016003238E+03    0.29202E-04   -0.29017E-04  3800   0.786E-02    0.138E-02
DAV:  10    -0.355016029454E+03   -0.26216E-04   -0.61371E-05  3464   0.394E-02    0.109E-02
DAV:  11    -0.355016021889E+03    0.75648E-05   -0.15902E-05  2480   0.246E-02    0.414E-03
DAV:  12    -0.355016022210E+03   -0.32105E-06   -0.78867E-06  2152   0.163E-02
   1 F= -.35501602E+03 E0= -.35501602E+03  d E =-.780857E-16

KBr, as DFT relaxed it:
Fm-3m; a 6.537, b 6.537, c 6.537, α 90.0, β 90.0, γ 90.0
K 4a 0.000 0.000 0.000
Br 4b 0.500 0.000 0.000
K has 6 Br at 3.27 Å.

The relaxation of KBr on the coarser k-mesh, printed by the script:
step  energy/eV  volume/Å³  force/(eV/Å)  pressure/GPa  cycles
   1  -25.18875     72.197             0        -0.514       8
   2  -25.19206     70.763             0        -0.199      10
   3  -25.19262     69.832             0         0.026       9

VASP's OSZICAR for KBr, on the final 6×6×6 k-mesh:
       N       E                     dE             d eps       ncg     rms          rms(c)
DAV:   1    -0.251946465816E+02   -0.25195E+02   -0.36414E-01  1024   0.287E+00    0.641E-01
DAV:   2    -0.251926082624E+02    0.20383E-02   -0.76314E-03  1584   0.383E-01    0.387E-01
DAV:   3    -0.251925947486E+02    0.13514E-04   -0.32552E-03  1536   0.209E-01    0.134E-01
DAV:   4    -0.251925973201E+02   -0.25715E-05   -0.12112E-04  1376   0.534E-02    0.911E-02
DAV:   5    -0.251926521050E+02   -0.54785E-04   -0.68126E-05  1120   0.370E-02    0.193E-02
DAV:   6    -0.251926525729E+02   -0.46792E-06   -0.29734E-06  1584   0.707E-03
   1 F= -.25192653E+02 E0= -.25192653E+02  d E =-.393434E-33

Lu5Br8, as DFT relaxed it:
C2/m; a 20.181, b 3.759, c 14.104, α 90.0, β 133.1, γ 90.0
Lu 4i 0.109 0.000 0.622
Lu 4i 0.979 0.500 0.642
Lu 2a 0.000 0.000 0.000
Br 4i 0.057 0.000 0.244
Br 4i 0.200 0.500 0.591
Br 4i 0.371 0.000 0.917
Br 4i 0.833 0.500 0.178
Lu has 4 or 6 Br at 2.74–2.89 Å.

The relaxation of Lu5Br8 on the coarser k-mesh, printed by the script:
step   energy/eV  volume/Å³  force/(eV/Å)  pressure/GPa  cycles
   1  -312.16091    418.842        0.2363        -0.322      25
   2  -312.20035    410.504        0.2373         -0.12      20
   3  -312.27264     394.84        0.1361         0.068      27
   4   -312.2864    389.092         0.026         0.064      19
   5  -312.28722    390.448        0.0264         0.291      19
   6  -312.23892    400.767        0.1485        -0.404       5
   7  -312.28718    390.448        0.0106        -0.031      10
   8  -312.27596    382.681        0.0279          0.42      16
   9  -312.28739    390.433        0.0017         0.035      14

VASP's OSZICAR for Lu5Br8, on the final 9×4×4 k-mesh:
       N       E                     dE             d eps       ncg     rms          rms(c)
DAV:   1    -0.312295928556E+03   -0.31230E+03   -0.29409E+00 25830   0.131E+01    0.128E+00
DAV:   2    -0.312262494832E+03    0.33434E-01   -0.51085E-01 30660   0.147E+01    0.747E-01
DAV:   3    -0.312268651101E+03   -0.61563E-02   -0.13941E-01 26355   0.322E+00    0.524E-01
DAV:   4    -0.312273454935E+03   -0.48038E-02   -0.31601E-02 26805   0.186E+00    0.323E-01
DAV:   5    -0.312276061610E+03   -0.26067E-02   -0.75861E-03 27075   0.192E+00    0.111E-01
DAV:   6    -0.312276901335E+03   -0.83973E-03   -0.26500E-03 26505   0.621E-01    0.276E-02
DAV:   7    -0.312277173730E+03   -0.27239E-03   -0.10145E-03 22335   0.191E-01    0.184E-02
DAV:   8    -0.312277207949E+03   -0.34219E-04   -0.26216E-04 20790   0.981E-02    0.129E-02
DAV:   9    -0.312277228594E+03   -0.20645E-04   -0.11084E-05 18345   0.127E-01    0.616E-03
DAV:  10    -0.312277252642E+03   -0.24048E-04   -0.67977E-06 15930   0.666E-02    0.290E-03
DAV:  11    -0.312277248971E+03    0.36718E-05   -0.99114E-06 16830   0.480E-02
   1 F= -.31227725E+03 E0= -.31226451E+03  d E =-.254866E-01

Br, as DFT relaxed it:
Cmce; a 6.776, b 4.182, c 8.652, α 90.0, β 90.0, γ 90.0
Br 8f 0.500 0.646 0.117
Br–Br contacts of 2.36 Å.

The relaxation of Br on the coarser k-mesh, printed by the script:
step  energy/eV  volume/Å³  force/(eV/Å)  pressure/GPa  cycles
   1  -52.21474    136.246        0.0557        -0.662       7
   2  -52.23058    133.533        0.0527        -0.547       9
   3  -52.26442    127.345        0.0112        -0.397      10
   4  -52.26892    119.713        0.0194         0.273      11
   5  -52.27252     123.01        0.0198        -0.044      10
   6  -52.27262    122.603        0.0126         0.039       9

VASP's OSZICAR for Br, on the final 9×9×4 k-mesh:
       N       E                     dE             d eps       ncg     rms          rms(c)
DAV:   1    -0.522728698829E+02   -0.52273E+02   -0.50107E-01  4856   0.392E+00    0.344E-01
DAV:   2    -0.522728690687E+02    0.81416E-06   -0.12284E-02  6104   0.526E-01    0.220E-01
DAV:   3    -0.522726440331E+02    0.22504E-03   -0.31074E-03  5552   0.272E-01    0.415E-02
DAV:   4    -0.522726588733E+02   -0.14840E-04   -0.49470E-04  5800   0.962E-02    0.270E-02
DAV:   5    -0.522726794504E+02   -0.20577E-04   -0.51083E-05  5856   0.389E-02    0.733E-03
DAV:   6    -0.522726788043E+02    0.64610E-06   -0.17114E-06  5408   0.592E-03
   1 F= -.52272679E+02 E0= -.52272679E+02  d E =-.150736E-13

The lowest states of the two searches for LuBr3, in the potential:
group  atoms  Å³/atom  meV/atom
R-3        8    32.65       0.0
R-3        8    32.66       0.0
P-31c     16    32.66       0.0
P-31c     16    32.67       0.0
P-1       16    32.73       0.1
P-1       16    32.74       0.2
P1        24    32.78       0.2
C2/m       8    32.81       0.3
C2/m       8    32.80       0.3
P1        24    32.72       0.3
P1        32    32.74       0.3
P1        24    32.78       0.4

The lowest of them:
R-3; a 6.908, b 6.908, c 18.963, α 90.0, β 90.0, γ 120.0
Lu 6c 0.333 0.667 0.000
Br 18f 0.667 0.685 0.251
Lu has 6 Br at 2.73 Å.

The lowest states of the two searches for K4LuBr7, in the potential:
group  atoms  Å³/atom  meV/atom
C2/c      24    33.09       0.0
C2/c      24    33.09       0.0
P-1       48    32.81       0.5
P1        24    33.70       7.2
P1        24    33.70       7.2
P-1       24    33.94       7.5
P-1       24    33.94       7.5
P1        24    33.78       7.6
P1        24    33.78       7.6
P1        48    34.35       8.3
P21       48    35.03       8.7
P21       24    33.49       8.9

The lowest of them:
P-1; a 9.107, b 9.237, c 12.034, α 89.9, β 67.8, γ 60.5
K 2i 0.737 0.252 0.250
K 2i 0.731 0.126 0.691
K 1g 0.000 0.500 0.500
K 1d 0.500 0.000 0.000
K 2i 0.952 0.627 0.191
Lu 1e 0.500 0.500 0.000
Lu 1f 0.500 0.000 0.500
Br 2i 0.132 0.111 0.569
Br 2i 0.585 0.673 0.451
Br 2i 0.431 0.992 0.740
Br 2i 0.209 0.827 0.049
Br 2i 0.688 0.611 0.069
Br 2i 0.664 0.506 0.760
Br 2i 0.918 0.750 0.750
K has 5 or 8 Br at 3.13–3.61 Å; Lu has 6 Br at 2.72–2.74 Å.

The lowest states of the two searches for K5Lu2Br11, in the potential:
group  atoms  Å³/atom  meV/atom
P1        36    33.56       0.0
P1        36    33.79       1.8
P1        36    33.95       3.8
P1        36    33.91       3.8
P21       36    32.88       3.9
P21       36    32.87       4.1
P21       36    32.97       4.2
P-1       36    34.73       5.4
P-1       36    34.33       5.9
P-1       36    33.75       5.9
P1        36    34.05       6.0
P-1       36    33.80       6.1

The lowest of them:
P1; a 10.001, b 10.055, c 14.254, α 78.2, β 74.0, γ 61.7
K 0.300 0.811 0.028
K 0.793 0.162 0.564
K 0.869 0.526 0.868
K 0.846 0.013 0.287
K 0.861 0.071 0.872
K 0.788 0.688 0.559
K 0.319 0.252 0.019
K 0.357 0.420 0.383
K 0.333 0.113 0.705
K 0.337 0.966 0.401
Lu 0.973 0.401 0.273
Lu 0.683 0.812 0.148
Lu 0.509 0.503 0.782
Lu 0.145 0.722 0.640
Br 0.450 0.732 0.227
Br 0.720 0.348 0.355
Br 0.061 0.318 0.445
Br 0.126 0.122 0.211
Br 0.780 0.701 0.328
Br 0.569 0.048 0.494
Br 0.815 0.379 0.705
Br 0.506 0.769 0.786
Br 0.601 0.900 0.975
Br 0.871 0.515 0.097
Br 0.529 0.091 0.212
Br 0.842 0.844 0.720
Br 0.154 0.458 0.627
Br 0.555 0.428 0.966
Br 0.523 0.231 0.779
Br 0.187 0.632 0.835
Br 0.935 0.870 0.077
Br 0.111 0.167 0.917
Br 0.202 0.485 0.194
Br 0.088 0.807 0.455
Br 0.468 0.592 0.585
Br 0.137 0.993 0.641
K has 6 to 9 Br at 3.14–3.94 Å; Lu has 6 Br at 2.66–2.85 Å.

The lowest states of the two searches for K5Lu3Br14, in the potential:
group  atoms  Å³/atom  meV/atom
P1        22    32.45       0.0
P-1       22    33.17       2.7
P1        44    34.09       3.9
P1        22    35.01       4.1
P1        22    35.43       4.4
P1        44    34.66       4.5
P-1       44    34.72       4.7
P1        44    34.31       5.0
P1        22    33.87       5.9
P1        22    34.79       5.9
P1        22    33.15       7.6
P1        22    33.90       8.1

The lowest of them:
P1; a 9.184, b 9.198, c 9.786, α 117.8, β 93.2, γ 99.3
K 0.359 0.810 0.497
K 0.238 0.228 0.484
K 0.583 0.964 0.021
K 0.797 0.518 0.491
K 0.013 0.075 0.960
Lu 0.126 0.613 0.914
Lu 0.798 0.019 0.490
Lu 0.470 0.425 0.067
Br 0.255 0.928 0.125
Br 0.595 0.770 0.242
Br 0.001 0.268 0.739
Br 0.342 0.110 0.855
Br 0.147 0.620 0.643
Br 0.413 0.533 0.850
Br 0.183 0.506 0.131
Br 0.893 0.152 0.303
Br 0.014 0.842 0.424
Br 0.583 0.196 0.557
Br 0.737 0.350 0.067
Br 0.703 0.886 0.678
Br 0.859 0.688 0.915
Br 0.449 0.418 0.337
K has 8 Br at 3.23–3.72 Å; Lu has 6 Br at 2.65–2.88 Å.

The lowest states of the two searches for K4Lu3Br13, in the potential:
group  atoms  Å³/atom  meV/atom
P1        20    34.87       0.0
P1        20    34.85       0.0
P1        20    34.76       3.2
P1        20    34.76       3.2
P1        20    34.36       4.2
P1        40    35.24       7.7
P1        40    35.27       7.7
P1        40    35.27       7.9
P1        40    34.73       8.2
P1        20    35.28       8.7
P1        20    34.14       9.4
P1        20    35.30      10.7

The lowest of them:
P1; a 7.764, b 7.905, c 11.535, α 81.4, β 85.2, γ 88.7
K 0.010 0.145 0.997
K 0.415 0.010 0.295
K 0.976 0.510 0.269
K 0.395 0.506 0.587
Lu 0.491 0.625 0.077
Lu 0.919 0.023 0.515
Lu 0.588 0.981 0.776
Br 0.749 0.271 0.640
Br 0.420 0.677 0.839
Br 0.580 0.887 0.554
Br 0.927 0.869 0.751
Br 0.311 0.179 0.789
Br 0.823 0.121 0.296
Br 0.306 0.339 0.114
Br 0.201 0.815 0.120
Br 0.567 0.617 0.302
Br 0.185 0.236 0.468
Br 0.800 0.495 0.016
Br 0.637 0.962 0.010
Br 0.096 0.750 0.462
K has 6 to 8 Br at 3.17–3.65 Å; Lu has 6 Br at 2.64–2.89 Å.

The lowest states of the two searches for KLuBr3, in the potential:
group  atoms  Å³/atom  meV/atom
P1        30    33.05       0.0
P1        30    33.72       3.5
P1        30    34.05       6.2
P1        30    32.93       6.4
P1        30    34.38       8.5
P-1       30    32.70       9.4
P-1       20    31.46      20.8
P-1       20    31.10      21.7
Cc        20    31.28      23.4
P-1       20    34.14      28.4
P-1       20    33.77      29.4
P-1       20    30.97      30.7

The lowest of them:
P1; a 9.875, b 9.933, c 10.559, α 77.5, β 80.6, γ 81.8
K 0.711 0.221 0.114
K 0.721 0.047 0.692
K 0.568 0.788 0.287
K 0.466 0.697 0.847
K 0.931 0.780 0.968
K 0.259 0.101 0.977
Lu 0.285 0.394 0.219
Lu 0.920 0.453 0.727
Lu 0.032 0.689 0.361
Lu 0.274 0.075 0.541
Lu 0.997 0.343 0.429
Lu 0.245 0.441 0.535
Br 0.841 0.568 0.278
Br 0.011 0.059 0.491
Br 0.255 0.736 0.459
Br 0.401 0.222 0.672
Br 0.523 0.904 0.555
Br 0.489 0.447 0.339
Br 0.741 0.373 0.593
Br 0.161 0.509 0.784
Br 0.907 0.929 0.220
Br 0.866 0.729 0.595
Br 0.437 0.369 0.983
Br 0.935 0.187 0.864
Br 0.215 0.678 0.119
Br 0.761 0.541 0.936
Br 0.058 0.300 0.166
Br 0.588 0.925 0.980
Br 0.195 0.910 0.777
Br 0.383 0.102 0.275
K has 6 or 7 Br at 3.16–3.83 Å; Lu has 4 or 5 Br at 2.70–2.90 Å.
